# The Hubbard U and Hund's J: Li4Fe2SnBr14, polymorph S271

The nominal charges in Li4Fe2SnBr14 are Li +1, Fe +3, Sn +4 and Br -1.

Size of each open shell's moment, and the gap on a 2×2×1 k-mesh, in polymorph S271 (VASP)
| Functional | Fe d, mean (μB) | Gap (eV) |
| --- | --- | --- |
| r²SCAN+U, U = 0 eV | 3.748 | 1.629 |
| r²SCAN+U, U = 2 eV | 3.881 | 2.091 |
| r²SCAN+U, U = 4 eV | 4.006 | 2.243 |
| r²SCAN+U, U = 6 eV | 4.125 | 2.300 |
| r²SCAN+U, U = 8 eV | 4.236 | 2.328 |
| r²SCAN+U, U = 10 eV | 4.340 | 2.349 |
| HSE06 | 3.895 | 2.867 |

U at which r²SCAN+U matches HSE06. The error is numerical only, from the spread among atoms and the printed digits. It leaves out the k-mesh, the runs' convergence, the straight-line interpolation, HSE06's own error and the choice of what to match
| Element | U by the moment (eV) | U by the gap (eV) |
| --- | --- | --- |
| Fe | 2.22 ± 0.02 | none |

Linear response of one atom's shell in r²SCAN (VASP)
| Atom | Atoms in the cell | Nearest image (Å) | Shift (eV) | Bare χ₀ (1/eV) | Screened χ (1/eV) | U from these (eV) | U from the energies (eV) |
| --- | --- | --- | --- | --- | --- | --- | --- |
| Fe (atom 6) | 21 | 6.73 | ±0.4 | 0.3500 | 0.0881 | 8.49 | 8.51 |
| Fe (atom 6) | 21 | 6.73 | ±0.2 | 0.3475 | 0.0883 | 8.45 | 8.51 |

U and Hund's J by linear response. U's error adds in quadrature the printed digits, counts against energies, the halved shift (by the energies) and any change of cell, and J's the digits, two ways of weighing the spins and any change of cell
| Atom | U (eV) | J (eV) |
| --- | --- | --- |
| Fe (atom 6) | 8.49 ± 0.03 | 0.96 ± 0.19 |

Size of each open shell's moment, and the gap on a 2×2×1 k-mesh, in state S90 of polymorph S90, on which the adopted U was fixed (VASP)
| Functional | Fe d, mean (μB) | Gap (eV) |
| --- | --- | --- |
| r²SCAN+U, U = 0 eV | 3.750 | 1.573 |
| r²SCAN+U, U = 2 eV | 3.885 | 2.005 |
| r²SCAN+U, U = 4 eV | 4.011 | 2.162 |
| r²SCAN+U, U = 6 eV | 4.131 | 2.213 |
| r²SCAN+U, U = 8 eV | 4.242 | 2.237 |
| r²SCAN+U, U = 10 eV | 4.346 | 2.253 |
| HSE06 | 3.899 | 2.782 |

U at which r²SCAN+U matches HSE06. The error is numerical only, from the spread among atoms and the printed digits. It leaves out the k-mesh, the runs' convergence, the straight-line interpolation, HSE06's own error and the choice of what to match
| Element | U by the moment (eV) | U by the gap (eV) |
| --- | --- | --- |
| Fe | 2.22 ± 0.02 | none |

U adopted for this crystal in VASP, from polymorph S90. Each other calculation states the U that it ran with
| Element | U (eV) | Fixed by |
| --- | --- | --- |
| Fe | 2.2 | HSE06's moment |

Limits and warnings
The open shells' moments start parallel. That need not be the lowest spin order, so gaps in another order or on another k-mesh will differ. There is no spin–orbit coupling, and the atoms are held where r²SCAN+rVV10 put them. The runs leave out rVV10. A U belongs to the projectors on which it acts, here those of VASP's Fe_sv_GW, and doesn't carry over to another code or another PAW file. Only the atoms named were shifted. Any other kind of site may answer differently, which the errors leave out. A matched U is a fit to HSE06, and the linear response's is a curvature of r²SCAN's energy, so the two need not agree, and neither's error covers their difference. The response is from one cell only, whose size is untested, for Fe (atom 6). The adopted U was fixed earlier, on state S90 of polymorph S90, and can differ from this state's.

Wall time and hardware
VASP, r²SCAN+U at U = 4 eV, begun from free atoms: 21 atoms, 2×2×1 k-mesh, 70 s with any restarts, on 60 CPU cores (Intel(R) Xeon(R) Processor)
VASP, r²SCAN+U, begun from another U's orbitals: 21 atoms, 2×2×1 k-mesh, 5 runs with a median of 45 s (39 to 49 s) with any restarts, on 60 CPU cores (Intel(R) Xeon(R) Processor)
VASP, HSE06, begun from r²SCAN+U's orbitals: 21 atoms, 2×2×1 k-mesh, 153 s with any restarts, on 48 CPU cores (Intel(R) Xeon(R) Processor)
VASP, r²SCAN's ground state, from free atoms: 21 atoms, 3×3×2 k-mesh, 280 s with any restarts, on 60 CPU cores (Intel(R) Xeon(R) Processor)
VASP, r²SCAN, with the density held, after shifting one atom's levels: 21 atoms, 3×3×2 k-mesh, 7 runs with a median of 37 s (32 to 38 s) with any restarts, on 60 CPU cores (Intel(R) Xeon(R) Processor)
VASP, r²SCAN, self-consistent, after shifting one atom's levels: 21 atoms, 3×3×2 k-mesh, 6 runs with a median of 83 s (76 to 105 s) with any restarts, on 60 CPU cores (Intel(R) Xeon(R) Processor)
